# The study of a defect in HSE06 for S7: PoGeO3

Its other runs
| Program | Run | Functional | Cutoff or basis | Atoms | k-mesh | Charge | Energy (eV) | Levels round the gap (eV) |
| --- | --- | --- | --- | --- | --- | --- | --- | --- |
| VASP | supercell | pbesol | 300 eV | 80 | one point |  | −484.41178 | 5.541 5.653 6.518 7.122 |
| VASP | supercell | pbesol | 300 eV | 80 | one point | -1 | −480.82588 | 5.537 5.632 6.516 7.115 |
| VASP | supercell | pbesol | 300 eV | 80 | one point | -1 | −480.70675 | 5.558 5.664 6.537 7.146 |
| VASP | supercell | pbesol | 300 eV | 80 | one point | +1 | −492.02168 | 5.336 5.479 5.563 6.519 |
| VASP | supercell | pbesol | 300 eV | 80 | one point | +1 | −492.02113 | 5.335 5.479 5.562 6.519 |
| VASP | supercell | pbesol | 300 eV | 80 | one point | +1 | −491.92422 | 5.396 5.577 6.251 6.585 |
| VASP | supercell | pbesol | 300 eV | 80 | one point |  | −486.45987 | 5.469 5.557 6.503 7.074; 5.382 5.545 5.633 6.531 |
| VASP | supercell | pbesol | 300 eV | 80 | one point |  | −486.45853 | 5.473 5.562 6.507 7.077; 5.386 5.547 5.641 6.534 |
| VASP | supercell | pbesol | 300 eV | 80 | one point |  | −486.46006 | 5.471 5.559 6.504 7.078; 5.384 5.547 5.636 6.532 |
| VASP | supercell | r2scan+rvv10 | 420 eV | 80 | one point |  | −1551.14731 | 5.072 5.226 6.302 6.901 |
| VASP | supercell | r2scan+rvv10 | 420 eV | 80 | one point | -1 | −1541.82287 | 5.067 5.206 6.299 6.888 |
| VASP | supercell | r2scan+rvv10 | 420 eV | 80 | one point | +1 | −1552.12893 | 4.950 5.138 5.899 6.409 |
| VASP | supercell distorted for a carrier | pbesol | 300 eV | 80 | one point | -1 | −480.61192 | 5.569 5.661 6.520 7.128 |
| VASP | supercell distorted for a carrier | pbesol | 300 eV | 80 | one point | -1 | −480.59809 | 5.561 5.659 6.519 7.123 |
| VASP | supercell distorted for a carrier | pbesol | 300 eV | 80 | one point | -1 | −480.67183 | 5.546 5.774 6.559 7.118 |
| VASP | supercell | pbesol | 300 eV | 80 | one point |  | −484.40759 | 5.542 5.654 6.517 7.123 |
| VASP | supercell | hse06 | 420 eV | 80 | one point | +1 | −584.20342 | 4.608 4.807 6.019 6.546 |
| VASP | supercell | hse06 | 420 eV | 80 | one point |  | −577.52451 | 4.726 4.897 6.415 7.045 |
| VASP | supercell | hse06 | 420 eV | 80 | one point | -1 | −573.97543 | 4.718 4.873 6.406 7.027 |
